# Thermal conductivity of the lattice: CaSm5Po4P3, polymorph S68

The DFT runs are in VASP (r²SCAN+rVV10).

The nominal charges in CaSm5Po4P3 are Ca +2, Sm +3, Po -2 and P -3.

Thermal conductivity of the lattice of polymorph S68, from three-phonon and isotope scattering in PET-MAD (phono3py, relaxation times, with the terms between branches)
| T (K) | Mean over directions (W/(m K)) | Share from coherence between branches |
| --- | --- | --- |
| 100 | 0.383 | 36% |
| 200 | 0.300 | 55% |
| 300 | 0.265 | 65% |
| 600 | 0.223 | 79% |
| 900 | 0.204 | 85% |

At 300 K, in W/(m K)
| Mean | Error bar | Along a | Along b | Along c | Mean with 30 nm grains |
| --- | --- | --- | --- | --- | --- |
| 0.3 | ±0.3 | 0.260 | 0.304 | 0.230 | 0.253 |

Sources of the error bar of S68, added in quadrature
| Source | Arithmetic | Change (W/(m K)) |
| --- | --- | --- |
| Mesh, carried on to an endless one | (0.265 − 0.243)/(∛(126/40) − 1) | 0.047 |
| Range of the constants | 0.243 − 0.243 | 0.000 |
| The potential against DFT, in the particle part | 0.092 × (0.68²/0.54^3.5 − 1) | 0.276 |
| The potential against DFT, in the coherence | 0.174 × (1/√0.54 − 1) | 0.063 |

Diffusivity κ/C and effusivity √(κC) of S68, from the mean conductivity and the harmonic heat capacity
| T (K) | κ (W/(m K)) | C (MJ/(m³ K)) | Diffusivity (mm²/s) | Effusivity (W √s/(m² K)) |
| --- | --- | --- | --- | --- |
| 100 | 0.383 | 1.11 | 0.346 | 650 |
| 300 | 0.265 | 1.39 | 0.190 | 610 |
| 600 | 0.223 | 1.43 | 0.156 | 560 |

The modes of S68 at 300 K, with medians weighted by the heat carried as particles
| Median frequency (THz) | Speed (km/s) | Lifetime (ps) | Mean free path (nm) |
| --- | --- | --- | --- |
| 1.0 | 1.23 | 1.5 | 1.7 |

Anharmonicity of S68
| T (K) | Width ÷ frequency, capped at 100%, mean by heat capacity | Heat capacity in overdamped modes | Anharmonic share of the rms force |
| --- | --- | --- | --- |
| 100 | 3.1% | 0.0% | 23% |
| 300 | 8.7% | 0.2% | 37% |
| 600 | 16.9% | 0.3% | 52% |

The potential's forces over r²SCAN+rVV10's, in a shaken cell of S68
| Part | Ratio | Rms miss |
| --- | --- | --- |
| Harmonic | 0.54 | 51% |
| Anharmonic | 0.68 | 77% |

Limits and warnings
The bar is the mean's alone, and covers the mesh and the range of the third-order constants, and the potential's difference from DFT. It doesn't cover the harmonic supercell's size, four-phonon scattering, the shift of frequencies with temperature or defects, which may matter more.
The cell of S68 nearly repeats one of 26 atoms. In such a cell this method tends to give too low a conductivity and too high a share from coherence, which the bar doesn't cover.
In S68 the modes' widths at 300 K average 9% of their frequencies, counting none as over 100%, and modes wider than their frequency hold 0.2% of the heat capacity. The theory takes the widths to be small, so the value is far rougher than its bar.
This is the lattice's part alone. If it is a metal, as in the DFT that relaxed it, the electrons carry heat too and scatter the phonons, and both are left out.
For these phonons DFT's structure of S68 was relaxed afresh in PET-MAD, which changed it by −8.0% in volume and up to 0.54 Å in an atom's place. The phonons are those of the result, which can differ from the search's structure too.
In S68 52% of the rms force at 600 K isn't harmonic, so its values at that temperature and above are rough.
For Sm in S68 42% of the rms force isn't harmonic at 300 K, so that element's motion is rough from there.
No separate long-range electric term is added to the phonons, so the splitting of longitudinal from transverse optical modes is missing at Γ and rough near it.
The values are for a perfect crystal, and assume that the phase survives at each temperature.

Potential
The potential here is PET-MAD (pet-mad-s v1.6.0), an open one that learned r²SCAN and covers these elements. It has no spin–orbit coupling, and no bar covers that. Po is given a mass of 208.98, and the heat and damage of radioactive decay are left out.

Wall time and hardware
The test of anharmonicity, the third-order constants and phono3py's three runs, in PET-MAD, for S68 (52 atoms in the cell): 14,516 s on 60 CPU cores, of which the potential used 20.
Three self-consistent points with forces in r²SCAN+rVV10 (VASP, without symmetry), for S68 (52 atoms in the cell): 371 min on 60 CPU cores.


